# A search under pressure: Li4Fe2SnBr14

DFT here is VASP in r²SCAN+rVV10.

S1 at 5 GPa, as DFT relaxed it:
P-1; a 6.272, b 6.819, c 11.195, α 90.1, β 106.2, γ 90.1
Li 2i 0.073 0.145 0.647
Li 2i 0.641 0.289 0.786
Fe 2i 0.791 0.582 0.082
Sn 1f 0.500 0.000 0.500
Br 2i 0.365 0.329 0.569
Br 2i 0.509 0.612 0.862
Br 2i 0.051 0.526 0.283
Br 2i 0.799 0.187 0.425
Br 2i 0.226 0.040 0.280
Br 2i 0.659 0.894 0.136
Br 2i 0.924 0.254 0.004
Li has 6 Br at 2.56–2.61 Å; Fe has 6 Br at 2.42–2.62 Å; Sn has 6 Br at 2.59–2.60 Å.

VASP's OSZICAR for S1 at 5 GPa, and the stress from its OUTCAR, to which the script adds a correction for the finite basis (the Pulay stress):
       N       E                     dE             d eps       ncg     rms          rms(c)
DAV:   1     0.145053008426E+04    0.14505E+04   -0.79701E+04 16470   0.452E+03 
DAV:   2    -0.109613466453E+03   -0.15601E+04   -0.14754E+04 15990   0.115E+03 
DAV:   3    -0.323689592154E+03   -0.21408E+03   -0.21094E+03 16770   0.240E+02 
DAV:   4    -0.331732677732E+03   -0.80431E+01   -0.80016E+01 13845   0.386E+01 
DAV:   5    -0.332143660984E+03   -0.41098E+00   -0.40924E+00 15480   0.143E+01 
DAV:   6    -0.332159683711E+03   -0.16023E-01   -0.15935E-01 11775   0.173E+00    0.426E+01
DAV:   7    -0.276771783761E+03    0.55388E+02   -0.67318E+01 14790   0.161E+02    0.166E+01
DAV:   8    -0.276990407405E+03   -0.21862E+00   -0.81000E+00 15675   0.299E+01    0.157E+01
DAV:   9    -0.276623923757E+03    0.36648E+00   -0.83973E-01 15180   0.128E+01    0.129E+01
DAV:  10    -0.276255197793E+03    0.36873E+00   -0.38932E+00 14595   0.325E+01    0.346E+00
DAV:  11    -0.276310596512E+03   -0.55399E-01   -0.46280E-01 13560   0.681E+00    0.234E+00
DAV:  12    -0.276305307227E+03    0.52893E-02   -0.26934E-02 15735   0.223E+00    0.168E+00
DAV:  13    -0.276299978457E+03    0.53288E-02   -0.11264E-02 14715   0.119E+00    0.761E-01
DAV:  14    -0.276298489396E+03    0.14891E-02   -0.16128E-02 15075   0.227E+00    0.313E-01
DAV:  15    -0.276298634048E+03   -0.14465E-03   -0.20334E-03 14160   0.319E-01    0.201E-01
DAV:  16    -0.276298483335E+03    0.15071E-03   -0.39086E-04 14595   0.381E-01    0.949E-02
DAV:  17    -0.276298429271E+03    0.54064E-04   -0.10781E-04 13590   0.936E-02    0.546E-02
DAV:  18    -0.276298443353E+03   -0.14082E-04   -0.28330E-05  9855   0.124E-01    0.241E-02
DAV:  19    -0.276298429917E+03    0.13437E-04   -0.51811E-06  5895   0.290E-02    0.119E-02
DAV:  20    -0.276298432486E+03   -0.25698E-05   -0.31824E-06  5745   0.303E-02 
   1 F= -.27629843E+03 E0= -.27629843E+03  d E =-.318413E-20  mag=    10.0000
  in kB       45.8670695     46.8458843     46.8212827      0.5662098      0.1911517      0.0916690
  external PRESSURE =      46.5114122 kB  Pullay stress =       0.0000000 kB

S6 at 5 GPa, as DFT relaxed it:
P-1; a 6.253, b 11.751, c 13.086, α 97.3, β 103.7, γ 95.0
Li 2i 0.299 0.252 0.675
Li 2i 0.990 0.749 0.892
Li 2i 0.558 0.751 0.033
Li 2i 0.725 0.249 0.534
Fe 2i 0.423 0.749 0.761
Fe 2i 0.160 0.250 0.404
Sn 2i 0.870 0.252 0.821
Br 2i 0.936 0.121 0.659
Br 2i 0.207 0.875 0.629
Br 2i 0.197 0.620 0.016
Br 2i 0.618 0.622 0.871
Br 2i 0.236 0.382 0.840
Br 2i 0.504 0.122 0.802
Br 2i 0.056 0.625 0.727
Br 2i 0.646 0.879 0.486
Br 2i 0.356 0.879 0.906
Br 2i 0.773 0.873 0.762
Br 2i 0.904 0.621 0.450
Br 2i 0.511 0.375 0.406
Br 2i 0.925 0.881 0.053
Br 2i 0.664 0.382 0.694
Li has 6 Br at 2.55–2.63 Å; Fe has 6 Br at 2.42–2.62 Å; Sn has 6 Br at 2.58–2.60 Å.

VASP's OSZICAR for S6 at 5 GPa, and the stress from its OUTCAR, to which the script adds a correction for the finite basis (the Pulay stress):
       N       E                     dE             d eps       ncg     rms          rms(c)
DAV:   1     0.386897688938E+04    0.38690E+04   -0.14701E+05 20130   0.462E+03 
DAV:   2     0.283582040179E+03   -0.35854E+04   -0.33617E+04 19875   0.137E+03 
DAV:   3    -0.499309961058E+03   -0.78289E+03   -0.73758E+03 20160   0.432E+02 
DAV:   4    -0.638823060092E+03   -0.13951E+03   -0.13548E+03 20160   0.213E+02 
DAV:   5    -0.659976345401E+03   -0.21153E+02   -0.20827E+02 20160   0.100E+02 
DAV:   6    -0.663436564388E+03   -0.34602E+01   -0.34109E+01 20160   0.439E+01    0.602E+01
DAV:   7    -0.552941149447E+03    0.11050E+03   -0.12461E+02 18405   0.164E+02    0.234E+01
DAV:   8    -0.553747130491E+03   -0.80598E+00   -0.22485E+01 19890   0.379E+01    0.213E+01
DAV:   9    -0.553120706034E+03    0.62642E+00   -0.34988E+00 19755   0.204E+01    0.178E+01
DAV:  10    -0.552408610701E+03    0.71210E+00   -0.78487E+00 17430   0.335E+01    0.521E+00
DAV:  11    -0.552575741794E+03   -0.16713E+00   -0.12498E+00 19530   0.111E+01    0.391E+00
DAV:  12    -0.552575066214E+03    0.67558E-03   -0.90935E-02 20040   0.278E+00    0.351E+00
DAV:  13    -0.552532299470E+03    0.42767E-01   -0.79984E-02 18420   0.370E+00    0.130E+00
DAV:  14    -0.552534260194E+03   -0.19607E-02   -0.47504E-02 18915   0.174E+00    0.662E-01
DAV:  15    -0.552534832993E+03   -0.57280E-03   -0.57599E-03 19650   0.704E-01    0.420E-01
DAV:  16    -0.552534611305E+03    0.22169E-03   -0.19186E-03 19830   0.487E-01    0.123E-01
DAV:  17    -0.552534578577E+03    0.32729E-04   -0.52061E-04 18630   0.192E-01    0.741E-02
DAV:  18    -0.552534580769E+03   -0.21919E-05   -0.18164E-04 17205   0.625E-02    0.509E-02
DAV:  19    -0.552534620508E+03   -0.39739E-04   -0.10292E-05  9045   0.857E-02    0.225E-02
DAV:  20    -0.552534612324E+03    0.81841E-05   -0.87793E-06  8655   0.539E-02 
   1 F= -.55253461E+03 E0= -.55253461E+03  d E =-.478159E-11  mag=    19.9996
  in kB       46.9678708     46.9028688     46.9256327      0.0154152      0.0952533     -0.7488112
  external PRESSURE =      46.9321241 kB  Pullay stress =       0.0000000 kB

P1 at 5 GPa, as DFT relaxed it:
P-1; a 6.249, b 8.538, c 9.268, α 85.5, β 89.9, γ 68.7
Li 2i 0.928 0.644 0.647
Li 2i 0.642 0.213 0.214
Fe 2i 0.209 0.082 0.083
Sn 1h 0.500 0.500 0.500
Br 2i 0.477 0.206 0.468
Br 2i 0.945 0.935 0.680
Br 2i 0.618 0.925 0.174
Br 2i 0.089 0.648 0.389
Br 2i 0.183 0.791 0.040
Br 2i 0.661 0.505 0.242
Br 2i 0.765 0.643 0.902
Li has 6 Br at 2.56–2.59 Å; Fe has 6 Br at 2.42–2.61 Å; Sn has 6 Br at 2.59–2.60 Å.

VASP's OSZICAR for P1 at 5 GPa, and the stress from its OUTCAR, to which the script adds a correction for the finite basis (the Pulay stress):
       N       E                     dE             d eps       ncg     rms          rms(c)
DAV:   1     0.145609622494E+04    0.14561E+04   -0.79610E+04 15630   0.455E+03 
DAV:   2    -0.108694280745E+03   -0.15648E+04   -0.14806E+04 15210   0.114E+03 
DAV:   3    -0.323812008630E+03   -0.21512E+03   -0.21199E+03 15960   0.240E+02 
DAV:   4    -0.331884863131E+03   -0.80729E+01   -0.80332E+01 12765   0.387E+01 
DAV:   5    -0.332325176298E+03   -0.44031E+00   -0.43809E+00 15105   0.156E+01 
DAV:   6    -0.332339240645E+03   -0.14064E-01   -0.13997E-01 10815   0.161E+00    0.427E+01
DAV:   7    -0.276740361114E+03    0.55599E+02   -0.68436E+01 14190   0.161E+02    0.167E+01
DAV:   8    -0.276941063335E+03   -0.20070E+00   -0.81715E+00 14865   0.301E+01    0.157E+01
DAV:   9    -0.276540145024E+03    0.40092E+00   -0.92123E-01 14550   0.140E+01    0.127E+01
DAV:  10    -0.276181635880E+03    0.35851E+00   -0.36736E+00 13725   0.312E+01    0.349E+00
DAV:  11    -0.276236856429E+03   -0.55221E-01   -0.46533E-01 12885   0.685E+00    0.235E+00
DAV:  12    -0.276231689679E+03    0.51667E-02   -0.26013E-02 14910   0.209E+00    0.173E+00
DAV:  13    -0.276226485341E+03    0.52043E-02   -0.11306E-02 13995   0.114E+00    0.764E-01
DAV:  14    -0.276225211546E+03    0.12738E-02   -0.14892E-02 14265   0.209E+00    0.317E-01
DAV:  15    -0.276225328407E+03   -0.11686E-03   -0.19232E-03 13620   0.249E-01    0.200E-01
DAV:  16    -0.276225138687E+03    0.18972E-03   -0.39304E-04 13500   0.393E-01    0.101E-01
DAV:  17    -0.276225093264E+03    0.45423E-04   -0.10654E-04 12990   0.900E-02    0.573E-02
DAV:  18    -0.276225104454E+03   -0.11190E-04   -0.25080E-05  9225   0.120E-01    0.255E-02
DAV:  19    -0.276225090056E+03    0.14398E-04   -0.39949E-06  5370   0.313E-02    0.125E-02
DAV:  20    -0.276225094426E+03   -0.43694E-05   -0.38737E-06  5460   0.301E-02 
   1 F= -.27622509E+03 E0= -.27622509E+03  d E =-.475021E-20  mag=    10.0001
  in kB       46.4424860     46.5167826     46.6288522      0.1887672     -0.1052934     -0.1417533
  external PRESSURE =      46.5293736 kB  Pullay stress =       0.0000000 kB

FeBr3 at 5 GPa, as DFT relaxed it:
R-3; a 6.137, b 6.137, c 17.173, α 90.0, β 90.0, γ 120.0
Fe 6c 0.333 0.667 0.001
Br 18f 0.664 0.001 0.085
Fe has 6 Br at 2.50 Å.

VASP's OSZICAR for FeBr3 at 5 GPa, and the stress from its OUTCAR, to which the script adds a correction for the finite basis (the Pulay stress):
       N       E                     dE             d eps       ncg     rms          rms(c)
DAV:   1     0.911968972530E+03    0.91197E+03   -0.39744E+04 15924   0.245E+03 
DAV:   2     0.105888178993E+02   -0.90138E+03   -0.84654E+03 15564   0.910E+02 
DAV:   3    -0.136051495331E+03   -0.14664E+03   -0.14131E+03 17092   0.401E+02 
DAV:   4    -0.146132887858E+03   -0.10081E+02   -0.99898E+01 16532   0.105E+02 
DAV:   5    -0.146544994960E+03   -0.41211E+00   -0.40958E+00 16128   0.169E+01 
DAV:   6    -0.146565098382E+03   -0.20103E-01   -0.20024E-01 15384   0.401E+00    0.269E+01
DAV:   7    -0.115147101226E+03    0.31418E+02   -0.38958E+01 15344   0.208E+02    0.114E+01
DAV:   8    -0.113898090794E+03    0.12490E+01   -0.10438E+01 17192   0.149E+02    0.133E+01
DAV:   9    -0.113909319011E+03   -0.11228E-01   -0.16514E+00 15580   0.447E+01    0.106E+01
DAV:  10    -0.113887763445E+03    0.21556E-01   -0.13750E-01 15632   0.584E+00    0.945E+00
DAV:  11    -0.113891445865E+03   -0.36824E-02   -0.77910E-01 12720   0.289E+01    0.405E+00
DAV:  12    -0.113896425497E+03   -0.49796E-02   -0.15680E-01 15528   0.145E+01    0.171E+00
DAV:  13    -0.113903167564E+03   -0.67421E-02   -0.16164E-02 16188   0.320E+00    0.726E-01
DAV:  14    -0.113903279669E+03   -0.11211E-03   -0.41696E-03 16144   0.973E-01    0.162E-01
DAV:  15    -0.113904292811E+03   -0.10131E-02   -0.12546E-03 15840   0.135E+00    0.186E-01
DAV:  16    -0.113904152127E+03    0.14068E-03   -0.54656E-04 14528   0.954E-01    0.536E-02
DAV:  17    -0.113904184515E+03   -0.32388E-04   -0.12250E-04 15960   0.162E-01    0.260E-02
DAV:  18    -0.113904199128E+03   -0.14614E-04   -0.16523E-05 10488   0.182E-01    0.107E-02
DAV:  19    -0.113904196969E+03    0.21593E-05   -0.10650E-06  6960   0.881E-02 
   1 F= -.11390420E+03 E0= -.11390420E+03  d E =-.347442E-12  mag=    10.0002
  in kB       43.9740160     43.9740160     44.1059972      0.0000746      0.0000000     -0.0000000
  external PRESSURE =      44.0180097 kB  Pullay stress =       0.0000000 kB

Li2SnBr6 at 5 GPa, as DFT relaxed it:
R-3; a 6.348, b 6.348, c 17.392, α 90.0, β 90.0, γ 120.0
Li 6c 0.000 0.000 0.332
Sn 3a 0.000 0.000 0.000
Br 18f 0.665 0.996 0.086
Li has 6 Br at 2.59–2.60 Å; Sn has 6 Br at 2.59 Å.

VASP's OSZICAR for Li2SnBr6 at 5 GPa, and the stress from its OUTCAR, to which the script adds a correction for the finite basis (the Pulay stress):
       N       E                     dE             d eps       ncg     rms          rms(c)
DAV:   1    -0.121317646334E+03   -0.12132E+03   -0.15780E+00  5728   0.111E+01    0.186E+00
DAV:   2    -0.121310071671E+03    0.75747E-02   -0.87175E-02  6312   0.345E+00    0.111E+00
DAV:   3    -0.121312380605E+03   -0.23089E-02   -0.28482E-02  6144   0.179E+00    0.457E-01
DAV:   4    -0.121313270522E+03   -0.88992E-03   -0.28379E-03  6592   0.768E-01    0.235E-01
DAV:   5    -0.121313624517E+03   -0.35399E-03   -0.42388E-04  4856   0.161E-01    0.257E-02
DAV:   6    -0.121313633781E+03   -0.92644E-05   -0.69471E-05  6984   0.102E-01    0.132E-02
DAV:   7    -0.121313701954E+03   -0.68173E-04   -0.10420E-05  5336   0.301E-02    0.803E-03
DAV:   8    -0.121313712798E+03   -0.10844E-04   -0.29612E-07  2944   0.831E-03    0.450E-03
DAV:   9    -0.121313723622E+03   -0.10824E-04   -0.19481E-07  2960   0.856E-03    0.129E-03
DAV:  10    -0.121313725393E+03   -0.17714E-05   -0.91838E-08  2920   0.762E-03 
   1 F= -.12131373E+03 E0= -.12131373E+03  d E =-.816189E-17
  in kB       49.1277417     49.1277417     49.3554181     -0.0000102      0.0000000      0.0000000
  external PRESSURE =      49.2036338 kB  Pullay stress =       0.0000000 kB

LiBr at 5 GPa, as DFT relaxed it:
Fm-3m; a 5.219, b 5.219, c 5.219, α 90.0, β 90.0, γ 90.0
Li 4b 0.500 0.000 0.000
Br 4a 0.000 0.000 0.000
Li has 6 Br at 2.61 Å.

VASP's OSZICAR for LiBr at 5 GPa, and the stress from its OUTCAR, to which the script adds a correction for the finite basis (the Pulay stress):
       N       E                     dE             d eps       ncg     rms          rms(c)
DAV:   1    -0.205460951893E+02   -0.20546E+02   -0.26013E-01  1856   0.188E+00    0.730E-01
DAV:   2    -0.205484358426E+02   -0.23407E-02   -0.74489E-03  2720   0.371E-01    0.508E-01
DAV:   3    -0.205508881588E+02   -0.24523E-02   -0.39544E-03  1936   0.390E-01    0.521E-02
DAV:   4    -0.205509092677E+02   -0.21109E-04   -0.15161E-05  2576   0.213E-02    0.358E-02
DAV:   5    -0.205509592947E+02   -0.50027E-04   -0.21665E-05  1984   0.298E-02    0.405E-03
DAV:   6    -0.205509607954E+02   -0.15008E-05   -0.48086E-07  2592   0.326E-03    0.259E-03
DAV:   7    -0.205509664531E+02   -0.56577E-05   -0.11726E-07  1984   0.208E-03    0.111E-03
DAV:   8    -0.205509644989E+02    0.19543E-05   -0.16661E-08  1344   0.749E-04    0.130E-04
DAV:   9    -0.205509647568E+02   -0.25794E-06   -0.65070E-10  1136   0.122E-04 
   1 F= -.20550965E+02 E0= -.20550965E+02  d E =-.307625E-25
  in kB       48.7207281     48.7207281     48.7207281     -0.0000000      0.0000000     -0.0000000
  external PRESSURE =      48.7207281 kB  Pullay stress =       0.0000000 kB
